# A molecule's splitting by DFT for S1: CsNa5O3

Its self-consistent runs, the preliminary ones and those for corrections included. Energies and band edges depend on the cutoff and k-points, and different programs and functionals share no zero. A gap that is reported also takes in k-points off these meshes
| Program | Functional | Cutoff (eV) | Cell | Å³/atom | k-points | Energy (eV) | Band edges on its mesh (eV) | Pressure (GPa) | Largest force (eV/Å) |
| --- | --- | --- | --- | --- | --- | --- | --- | --- | --- |
| Our DFT code | r2scan | 500 | Cs2Na10O6 | 15.853 | 10 | −29677.45998 | 4.9284 7.4447 | 0.928 | 0.0290 |
| Our DFT code | r2scan | 500 | Cs2Na10O6 | 15.853 | 10 | −29677.46026 | 4.9274 7.4453 | 0.956 | 0.0057 |
| Our DFT code | r2scan | 500 | Cs2Na10O6 | 15.853 | 25 | −29677.46047 | 4.9273 7.4453 | 0.956 | 0.0062 |
| Our DFT code | r2scan | 500 | Cs2O6Na10 | 27.182 | 6 | −29677.39269 | 2.2079 3.1782 | 0.078 | 0.0014 |
| Our DFT code | r2scan | 500 | N1H3 | 487.500 | 1 | −433.65397 | −6.4383 −0.1960 | −0.000 | 0.0009 |
| Our DFT code | r2scan | 500 | Cs4O12Na20N1H3 | 24.464 | 5 | −59788.59589 | 2.2049 2.8592 | 0.580 | 0.2439 |
| Our DFT code | r2scan | 500 | Cs4O12Na20 | 27.182 | 3 | −59354.78242 | 2.2130 3.2211 | 0.077 | 0.0035 |
| Our DFT code | r2scan | 500 | Cs4O12Na20N1H3 | 24.464 | 5 | −59788.60695 | 2.1741 2.9989 | 0.526 | 0.0891 |
| Our DFT code | r2scan | 500 | Cs4O12Na20N1H3 | 24.464 | 5 | −59788.60748 | 2.1884 2.9838 | 0.519 | 0.0243 |
| Our DFT code | r2scan | 500 | Cs4O12Na20N1H3 | 24.464 | 5 | −59788.63290 | 2.1419 2.8629 | 0.505 | 0.4943 |
| Our DFT code | r2scan | 500 | Cs4O12Na20N1H3 | 24.464 | 5 | −59788.44844 |  | 0.078 | 0.0974 |
| Our DFT code | r2scan | 500 | Cs4O12Na20N1H3 | 24.464 | 5 | −59788.45692 |  | 0.077 | 0.1494 |
| Our DFT code | r2scan | 500 | Cs4O12Na20N1H3 | 24.464 | 5 | −59788.47653 |  | 0.055 | 0.1519 |
| Our DFT code | r2scan | 500 | Cs4O12Na20N1H3 | 24.464 | 5 | −59788.47970 |  | 0.054 | 0.1463 |
| Our DFT code | r2scan | 500 | Cs4O12Na20N1H3 | 24.464 | 5 | −59788.49859 |  | 0.053 | 0.1432 |
| Our DFT code | r2scan | 500 | Cs4O12Na20N1H3 | 24.464 | 5 | −59788.51647 |  | 0.051 | 0.1384 |
| Our DFT code | r2scan | 500 | Cs4O12Na20N1H3 | 24.464 | 5 | −59788.53840 | 2.4561 2.7213 | 0.058 | 0.1796 |
| Our DFT code | r2scan | 500 | Cs4O12Na20N1H3 | 24.464 | 5 | −59788.56704 | 2.4040 2.9159 | 0.077 | 0.2098 |
| Our DFT code | r2scan | 500 | Cs4O12Na20N1H3 | 24.464 | 5 | −59788.59495 | 2.3735 3.0357 | 0.083 | 0.2021 |
| Our DFT code | r2scan | 500 | Cs4O12Na20N1H3 | 24.464 | 5 | −59788.62967 | 2.3206 3.2274 | 0.096 | 0.1394 |
| Our DFT code | r2scan | 500 | Cs4O12Na20N1H3 | 24.464 | 5 | −59788.65925 | 2.3058 3.2673 | 0.144 | 0.1497 |
| Our DFT code | r2scan | 500 | Cs4O12Na20N1H3 | 24.464 | 5 | −59788.67957 | 2.2983 3.2234 | 0.179 | 0.1307 |
| Our DFT code | r2scan | 500 | Cs4O12Na20N1H3 | 24.464 | 5 | −59788.68624 | 2.2825 3.1709 | 0.279 | 0.1457 |
| Our DFT code | r2scan | 500 | Cs4O12Na20N1H3 | 24.464 | 5 | −59788.66831 | 2.2735 3.0911 | 0.414 | 0.2092 |
| Our DFT code | r2scan | 500 | Cs4O12Na20N1H3 | 24.464 | 5 | −59788.51050 |  | 0.087 | 0.1428 |
| Our DFT code | r2scan | 500 | Cs4O12Na20N1H3 | 24.464 | 4 | −59788.43869 |  | 0.065 | 0.0902 |
| Our DFT code | r2scan | 500 | Cs4O12Na20N1H3 | 24.464 | 5 | −59788.49917 |  | 0.075 | 0.1537 |
| Our DFT code | r2scan | 500 | Cs4O12Na20N1H3 | 24.464 | 5 | −59788.50528 |  | 0.109 | 0.1595 |
| Our DFT code | r2scan | 500 | Cs4O12Na20N1H3 | 24.464 | 5 | −59788.69157 | 2.2545 3.2021 | 0.267 | 0.0167 |
| Our DFT code | r2scan | 500 | Cs4O12Na20N1H3 | 24.464 | 4 | −59789.58553 | 1.8787 2.6714 | 0.379 | 0.0142 |
| Our DFT code | r2scan | 500 | Cs4O12Na20N1H3 | 24.464 | 13 | −59788.61182 | 2.2096 2.9740 | 0.520 | 0.0244 |
| Our DFT code | r2scan | 500 | Cs4O12Na20 | 27.182 | 6 | −59354.78710 | 2.2042 3.2095 | 0.078 | 0.0024 |
| Our DFT code | r2scan | 500 | Cs4O12Na20N1H3 | 24.464 | 13 | −59788.69690 | 2.2642 3.1911 | 0.268 | 0.0152 |
| Our DFT code | r2scan | 500 | Cs4O12Na20N1H3 | 24.464 | 9 | −59789.58900 | 1.8864 2.6625 | 0.380 | 0.0138 |
